# Excerpts of the magnetic runs: LiErAlPbBr9 (part 3 of 3)

These runs are our DFT code's, and start from VASP's structure. Unless another functional is named they are based on r²SCAN, with a Hubbard U where the polymorph has one.

The nominal charges in LiErAlPbBr9 are Li +1, Er +3, Al +3, Pb +2 and Br -1.

Mean energy of the shell's filled levels (eV), polymorph S19, and the U at which r²SCAN+U meets HSE06: U in + (HSE06 − at U in) / (at U in + 1 − at U in)
element  measured from                       HSE06   at U in  at U in + 1  U (eV)
Er       the mean of the filled Br p levels  -3.857  -3.855   -4.42        3.91

U by element, polymorph S19. The U used comes from the state before the last search, as the mean over that element's sites, and the last column is how far it moves when recalculated in that search's lowest state
element  U used (eV)  from              change (eV)
Er       3.91         matched to HSE06  0.0

Occupation-matrix control in r²SCAN+U, polymorph S19, Er with 11 electrons: 63 of 63 starts converged (its two orbital bases give 63 distinct high-spin fillings), and the lowest 10 are listed.
  
start                                                                        above lowest (eV an ion)  gap (eV)  moments (μB)
↑ z3 xz2 yz2 z(x2-y2) xyz x(x2-3y2) y(3x2-y2), ↓ xz2 yz2 z(x2-y2) xyz        0.0000                    3.20      Er |m| 3.00 to 3.00
↑ x3 y3 z3 x(y2-z2) y(z2-x2) z(x2-y2) xyz, ↓ x3 y3 z3 x(y2-z2)               0.0000                    3.20      Er |m| 3.00 to 3.00
↑ x3 y3 z3 x(y2-z2) y(z2-x2) z(x2-y2) xyz, ↓ x3 y3 z3 y(z2-x2)               0.0002                    3.20      Er |m| 3.00 to 3.00
↑ z3 xz2 yz2 z(x2-y2) xyz x(x2-3y2) y(3x2-y2), ↓ z3 yz2 x(x2-3y2) y(3x2-y2)  0.0003                    3.20      Er |m| 3.00 to 3.00
↑ z3 xz2 yz2 z(x2-y2) xyz x(x2-3y2) y(3x2-y2), ↓ z3 xz2 yz2 x(x2-3y2)        0.0012                    3.20      Er |m| 3.00 to 3.00
↑ z3 xz2 yz2 z(x2-y2) xyz x(x2-3y2) y(3x2-y2), ↓ xz2 z(x2-y2) xyz y(3x2-y2)  0.0251                    3.17      Er |m| 3.01 to 3.01
↑ z3 xz2 yz2 z(x2-y2) xyz x(x2-3y2) y(3x2-y2), ↓ z3 xz2 xyz y(3x2-y2)        0.0252                    3.16      Er |m| 3.01 to 3.01
↑ z3 xz2 yz2 z(x2-y2) xyz x(x2-3y2) y(3x2-y2), ↓ yz2 z(x2-y2) xyz x(x2-3y2)  0.0255                    3.17      Er |m| 3.00 to 3.01
↑ z3 xz2 yz2 z(x2-y2) xyz x(x2-3y2) y(3x2-y2), ↓ z3 yz2 xyz x(x2-3y2)        0.0256                    3.17      Er |m| 3.00 to 3.01
↑ z3 xz2 yz2 z(x2-y2) xyz x(x2-3y2) y(3x2-y2), ↓ z3 yz2 z(x2-y2) x(x2-3y2)   0.1637                    2.98      Er |m| 3.00 to 3.01

The routes to the ground state at that U, polymorph S19. Each is named for its start, which the run is free to leave. The fillings tried have the nominal charge's count of electrons, or one within an electron of it. Where none of them beat the state that the search began with, an element's lowest filling is that state's
route                          E (eV)         gap (eV)  moments (μB)
lowest of all                  -199686.88933  3.199     Er +3.00,+3.00,+3.00,+3.00
each element's lowest filling  -199686.88932  3.2       Er +3.00,+3.00,+3.00,+3.00
Our code's search              -199686.88815  3.201     Er +3.00,-3.00,+3.00,+3.00
U-ramping                      not converged            none

Unlike fillings after relaxation of the cell and atoms in r²SCAN+U+D4, polymorph S19. The spin orders are calculated on filling 2
state      atoms  volume (Å³ an atom)  space group  E (eV)         gap (eV)  moments (μB)
filling 1  52     32.522               P1           -199691.20444  3.158     Er +3.00,+3.00,+3.00,+3.00
filling 2  52     32.518               P1           -199691.20569  3.156     Er +3.00,+3.00,+3.00,+3.00

The primitive cell to which the supercells and wavevectors below refer, and its spins, polymorph S19
a =  11.0983  -0.0124   0.0075  (Å; length 11.098)
b =  -3.0006  12.3274  -0.0054  (Å; length 12.687)
c =  -1.5482  -3.4249  12.3627  (Å; length 12.921)
element  fractional position   moment (μB)
Er       0.9261 0.7338 0.1097  +3.00
Er       0.0708 0.2487 0.9292  +3.00
Er       0.9341 0.2357 0.6072  +3.00
Er       0.0731 0.7560 0.4298  +3.00

Collinear spin orders in r²SCAN+U, polymorph S19, with the occupation matrices held (which in tests changed such energies by up to about a third): the lowest 14 of 27, each against parallel spins in its own supercell (rows of the matrix on the primitive cell)
supercell    spins     above parallel (meV a primitive cell)  gap (eV)
100/011/002  ududdudu  -0.190                                 3.16
101/011/002  uuuudddd  -0.189                                 3.16
100/010/001  udud      -0.188                                 3.16
200/010/001  uuuudddd  -0.188                                 3.16
100/020/001  uudddduu  -0.187                                 3.17
100/010/001  uudd      -0.186                                 3.16
100/020/001  ududdudu  -0.184                                 3.17
200/010/001  udduduud  -0.184                                 3.16
100/010/002  ududdudu  -0.184                                 3.17
101/011/002  udduduud  -0.180                                 3.16
100/010/002  uudddduu  -0.180                                 3.17
100/010/002  uuuddddu  -0.100                                 3.17
100/010/001  uuud      -0.100                                 3.16
100/020/001  uuuddddu  -0.100                                 3.17

The order that is called the lowest from here on, polymorph S19
udud in 100/010/001
It lies 0.001 meV a primitive cell above ududdudu in 100/011/002, and is taken because a near-tie goes to the earlier supercell in a fixed list, and to parallel spins.

Heisenberg fit, E = −Σ J s·s′ over pairs of unit spins within 10.25 Å, polymorph S19: 27 orders, rms energy 0.130 meV, rms miss of an order that is left out 0.002 meV
pair   distance (Å)  pairs a cell  J (meV)         error (meV)
Er–Er  4.18–4.21     2             -0.044          0.000
Er–Er  6.60–6.60     1             -0.001          0.000
Er–Er  6.70–6.70     1             -0.001          0.000
Er–Er  7.32–7.36     2             -0.002          0.000
Er–Er  7.89–7.92     2             -0.000          0.000
Er–Er  7.98–8.00     2             -0.001          0.000
Er–Er  9.10–9.10     1             not determined
Er–Er  9.18–9.18     1             not determined
Er–Er  9.69–9.71     2             not determined
Er–Er  9.98–10.00    2             not determined
Er–Er  10.08–10.11   2             not determined

Our DFT code, HSE06, polymorph S19, the lowest order, run in supercell 100/010/001
Crystal: 52 atoms, lattice volume = 1690.934 Å³
Magnetization: 0.0000 μB (210.0000 up, 210.0000 down)
Absolute magnetization: 12.1594 μB (∫|ρ↑−ρ↓|, with the PAW one-centre terms)
E sigma→0 (E₀):  -199297.116475 eV

Our DFT code, HSE06, polymorph S19, a rival (uudd in 100/010/001), run in supercell 100/010/001
Crystal: 52 atoms, lattice volume = 1690.934 Å³
Magnetization: 0.0000 μB (210.0000 up, 210.0000 down)
Absolute magnetization: 12.1596 μB (∫|ρ↑−ρ↓|, with the PAW one-centre terms)
E sigma→0 (E₀):  -199297.116480 eV

That rival above the lowest order, polymorph S19. It is the closest among the orders that fit one supercell with the lowest, kept their moments before the hybrid and differ from it in the fitted pairs' alignments. The hybrid's difference is rounded to a hundredth of a meV
functional  meV a primitive cell
r²SCAN+U    0.003
HSE06       -0.000
other orders that lie below that rival in r²SCAN+U and weren't run in HSE06: 4, the nearest within 0.000 meV of the lowest

Classical Monte Carlo on the fitted couplings, without anisotropy, polymorph S19. Those that aren't determined keep the damped fit's own values. The order parameter m is the root of the spins' share in their strongest wavevector, and the other columns are the largest cell's. χ is from the net moment's mean square with nothing subtracted, so in a cell with a net moment it grows with the cell
T (K)  m, 384 spins  m, 1152 spins  m, 4000 spins  C (k_B a spin)  χ (μB/T a spin)  net moment / saturation  wavevector

Peaks in that Monte Carlo, polymorph S19
spins  peak of m's variance (K)  maximum of smoothed C (K)  its height (k_B a spin)
384    0.0                       0.00432                    1.21
1152   0.0                       0.0066                     1.11
4000   0.0                       0.00402                    1.18
peak of m's variance for 8 sets of couplings drawn from the fit's errors, each cooled through half as many temperatures, 384 spins (K): 0.0, 0.01, 0.01, 0.0, 0.0, 0.0, 0.01, 0.0
their standard deviation (K): 0.01
m at the lowest temperature (0.00375 K), from the smallest cell to the largest: 0.556, 0.669, 0.671

The lowest order after its own relaxation in r²SCAN+U+D4, polymorph S19
state         atoms  volume (Å³ an atom)  space group  E (eV)         gap (eV)  moments (μB)
lowest order  52     32.518               P1           -199691.20588  3.161     Er +3.00,-3.00,+3.00,-3.00



Our DFT code, the run with spin–orbit coupling, polymorph S19. Fully relativistic potentials give this energy a zero of its own.
  R²SCAN+U gives a shell that isn't half full too little orbital moment, in an f shell by several times, so its orbital and total
  moments here are unreliable
Magnetization: |M| = 0.0003 μB,  M = (+0.0001, +0.0000, +0.0003) μB
E sigma→0 (E₀):  -199340.341277 eV
--- Hubbard shell moments (per corrected site; Tr N in electrons; μ in μ_B) ---
  shell 0 (Er): Tr N=10.9936  μ_S=(+2.9078, +0.0000, +0.0001)  μ_L=(+0.9819, -0.0002, +0.0009)  μ=(+3.8896, -0.0002, +0.0010)
  shell 1 (Er): Tr N=10.9950  μ_S=(-2.9068, +0.0000, +0.0000)  μ_L=(-0.9765, +0.0024, +0.0011)  μ=(-3.8833, +0.0025, +0.0011)
  shell 2 (Er): Tr N=10.9945  μ_S=(+2.9069, +0.0001, -0.0000)  μ_L=(+0.9773, +0.0028, -0.0005)  μ=(+3.8842, +0.0029, -0.0005)
  shell 3 (Er): Tr N=10.9938  μ_S=(-2.9075, -0.0000, +0.0000)  μ_L=(-0.9788, -0.0022, -0.0006)  μ=(-3.8864, -0.0023, -0.0006)

Our DFT code, high-frequency dielectric tensor by linear response in HSE06, polymorph S19, and the hybrid's share of exact exchange
  3.347    0.008    0.048
  0.008    3.267   -0.104
  0.048   -0.104    3.161
3 / trace = 3 / 9.775 = 0.307
Our DFT code warned that the k-mesh looks too coarse for this response.

On the structure relaxed in r2SCAN+EpsX+D4, polymorph S19 (52 atoms, P1, 32.238 Å³ an atom). The gaps are between the points of a coarse k-mesh, and so are upper limits
method and order                E (eV)         gap (eV)  net moment (μB)  moments (μB)
r2SCAN+EpsX+D4, lowest order    -199638.27831  5.881     0.0              Er +3.01,-3.01,+3.01,-3.01
r2SCAN+EpsX+D4, parallel spins  -199638.2782   5.878     12.0             Er +3.01,+3.01,+3.01,+3.01
HSE06+D4, lowest order          -199307.51257  4.115     0.0              Er +2.99,-2.99,+2.99,-2.99

The lowest order's own cell after that relaxation, and its moments over 0.3 μB, polymorph S19
a =  11.0573  -0.0186   0.0058  (Å; length 11.057)
b =  -2.9965  12.2799  -0.0039  (Å; length 12.640)
c =  -1.5425  -3.4093  12.3510  (Å; length 12.905)
element  fractional position   moment (μB)
Er       0.9262 0.7327 0.1088  +3.01
Er       0.0702 0.2501 0.9296  -3.01
Er       0.9346 0.2342 0.6058  +3.01
Er       0.0724 0.7578 0.4306  -3.01

Starting structure, polymorph S43, as r²SCAN+rVV10 relaxed it
atoms  volume (Å³ an atom)
52     32.568

Our DFT code, linear response in r²SCAN+U, polymorph S43, in a first state, with U in = Er 4.0 eV, cell repeated 1×1×1
Crystal: 52 atoms, lattice volume = 1693.537 Å³
The response gave no U.

Mean energy of the shell's filled levels (eV), polymorph S43, and the U at which r²SCAN+U meets HSE06: U in + (HSE06 − at U in) / (at U in + 1 − at U in)
element  measured from                       HSE06   at U in  at U in + 1  U (eV)
Er       the mean of the filled Br p levels  -3.918  -3.946   -4.514       3.95

Mean energy of the shell's filled levels (eV), polymorph S43, and the U at which r²SCAN+U meets HSE06: U in + (HSE06 − at U in) / (at U in + 1 − at U in)
element  measured from                       HSE06   at U in  at U in + 1  U (eV)
Er       the mean of the filled Br p levels  -3.919  -3.942   -4.51        3.91

U by element, polymorph S43. The U used comes from the state before the last search, as the mean over that element's sites, and the last column is how far it moves when recalculated in that search's lowest state
element  U used (eV)  from              change (eV)
Er       3.95         matched to HSE06  -0.04

Occupation-matrix control in r²SCAN+U, polymorph S43, Er with 11 electrons: 63 of 63 starts converged (its two orbital bases give 63 distinct high-spin fillings), and the lowest 10 are listed.
  
start                                                                              above lowest (eV an ion)  gap (eV)  moments (μB)
↑ z3 xz2 yz2 z(x2-y2) xyz x(x2-3y2) y(3x2-y2), ↓ z3 yz2 z(x2-y2) xyz               0.0000                    3.22      Er |m| 3.00 to 3.00
↑ z3 xz2 yz2 z(x2-y2) xyz x(x2-3y2) y(3x2-y2), ↓ yz2 z(x2-y2) xyz x(x2-3y2)        0.0258                    3.18      Er |m| 3.01 to 3.01
↑ z3 xz2 yz2 z(x2-y2) xyz x(x2-3y2) y(3x2-y2), ↓ z3 yz2 xyz x(x2-3y2)              0.0259                    3.18      Er |m| 3.01 to 3.01
↑ z3 xz2 yz2 z(x2-y2) xyz x(x2-3y2) y(3x2-y2), ↓ xz2 z(x2-y2) xyz y(3x2-y2)        0.0270                    3.18      Er |m| 3.01 to 3.01
↑ z3 xz2 yz2 z(x2-y2) xyz x(x2-3y2) y(3x2-y2), ↓ z3 xz2 xyz y(3x2-y2)              0.0270                    3.18      Er |m| 3.01 to 3.01
↑ z3 xz2 yz2 z(x2-y2) xyz x(x2-3y2) y(3x2-y2), ↓ xz2 yz2 z(x2-y2) x(x2-3y2)        0.3135                    2.93      Er |m| 3.00 to 3.00
↑ x3 y3 z3 x(y2-z2) y(z2-x2) z(x2-y2) xyz, ↓ x3 y3 x(y2-z2) z(x2-y2)               0.3135                    2.93      Er |m| 3.00 to 3.00
↑ z3 xz2 yz2 z(x2-y2) xyz x(x2-3y2) y(3x2-y2), ↓ z3 xz2 x(x2-3y2) y(3x2-y2)        0.3135                    2.93      Er |m| 3.00 to 3.00
↑ x3 y3 z3 x(y2-z2) y(z2-x2) z(x2-y2) xyz, ↓ x3 x(y2-z2) y(z2-x2) z(x2-y2)         0.3136                    2.94      Er |m| 3.00 to 3.00
↑ z3 xz2 yz2 z(x2-y2) xyz x(x2-3y2) y(3x2-y2), ↓ xz2 z(x2-y2) x(x2-3y2) y(3x2-y2)  0.3136                    2.93      Er |m| 3.00 to 3.00

The routes to the ground state at that U, polymorph S43. Each is named for its start, which the run is free to leave. The fillings tried have the nominal charge's count of electrons, or one within an electron of it. Where none of them beat the state that the search began with, an element's lowest filling is that state's
route                          E (eV)         gap (eV)  moments (μB)
lowest of all                  -199686.86047  3.217     Er +3.00,+3.00,+3.00,+3.00
each element's lowest filling  -199686.86046  3.219     Er +3.00,+3.00,+3.00,+3.00
Our code's search              -199684.95003  1.189     Er +1.01,+3.00,+3.00,-3.00
U-ramping                      not converged            none

Unlike fillings after relaxation of the cell and atoms in r²SCAN+U+D4, polymorph S43. The spin orders are calculated on filling 2
state      atoms  volume (Å³ an atom)  space group  E (eV)         gap (eV)  moments (μB)
filling 1  52     33.479               P1           -199691.06716  3.193     Er +3.00,+3.00,+3.00,+3.00
filling 2  52     33.504               P1           -199691.07084  3.193     Er +3.00,+3.00,+3.00,+3.00

The primitive cell to which the supercells and wavevectors below refer, and its spins, polymorph S43
a =  10.0621   0.0217  -0.0299  (Å; length 10.062)
b =   0.0529  10.6295  -0.0309  (Å; length 10.630)
c =   0.2385   4.4548  16.2754  (Å; length 16.876)
element  fractional position   moment (μB)
Er       0.6361 0.9185 0.0743  +3.00
Er       0.3051 0.0573 0.4239  +3.00
Er       0.6359 0.9209 0.5748  +3.00
Er       0.3067 0.0576 0.9236  +3.00

Collinear spin orders in r²SCAN+U, polymorph S43, with the occupation matrices held (which in tests changed such energies by up to about a third): the lowest 14 of 26, each against parallel spins in its own supercell (rows of the matrix on the primitive cell)
supercell    spins     above parallel (meV a primitive cell)  gap (eV)
100/010/001  uudd      -0.245                                 3.19
100/020/001  udduduud  -0.245                                 3.20
100/010/002  uududdud  -0.244                                 3.20
100/011/002  udddduuu  -0.244                                 3.20
100/010/001  udud      -0.244                                 3.20
100/020/001  uuuudddd  -0.243                                 3.20
200/010/001  uudddduu  -0.241                                 3.20
110/020/001  udduduud  -0.241                                 3.20
110/020/001  uuuudddd  -0.238                                 3.20
200/010/001  ududdudu  -0.238                                 3.20
100/020/001  uududdud  -0.126                                 3.19
100/010/001  uddd      -0.126                                 3.19
100/020/001  udddduuu  -0.125                                 3.20
100/010/001  uudu      -0.125                                 3.20

The order that is called the lowest from here on, polymorph S43
uudd in 100/010/001

Heisenberg fit, E = −Σ J s·s′ over pairs of unit spins within 10.75 Å, polymorph S43: 26 orders, rms energy 0.169 meV, rms miss of an order that is left out 0.001 meV
pair   distance (Å)  pairs a cell  J (meV)  error (meV)
Er–Er  4.22–4.23     2             -0.059   0.000
Er–Er  7.19–7.19     2             -0.001   0.000
Er–Er  7.21–7.22     2             -0.001   0.000
Er–Er  8.42–8.44     3             -0.000   0.000
Er–Er  8.45–8.45     1             -0.002   0.000
Er–Er  9.37–9.38     2             -0.000   0.000
Er–Er  10.06–10.08   6             0.000    0.000
Er–Er  10.63–10.63   4             0.000    0.000
Er–Er  10.68–10.68   1             -0.000   0.000
Er–Er  10.71–10.71   1             0.000    0.000

Our DFT code, HSE06, polymorph S43, the lowest order, run in supercell 100/010/001
Crystal: 52 atoms, lattice volume = 1742.182 Å³
Magnetization: 0.0000 μB (210.0000 up, 210.0000 down)
Absolute magnetization: 12.1562 μB (∫|ρ↑−ρ↓|, with the PAW one-centre terms)
E sigma→0 (E₀):  -199297.316805 eV

Our DFT code, HSE06, polymorph S43, a rival (udud in 100/010/001), run in supercell 100/010/001
Crystal: 52 atoms, lattice volume = 1742.182 Å³
Magnetization: 0.0000 μB (210.0000 up, 210.0000 down)
Absolute magnetization: 12.1560 μB (∫|ρ↑−ρ↓|, with the PAW one-centre terms)
E sigma→0 (E₀):  -199297.316798 eV

That rival above the lowest order, polymorph S43. It is the closest among the orders that fit one supercell with the lowest, kept their moments before the hybrid and differ from it in the fitted pairs' alignments. The hybrid's difference is rounded to a hundredth of a meV
functional  meV a primitive cell
r²SCAN+U    0.001
HSE06       0.010
other orders that lie below that rival in r²SCAN+U and weren't run in HSE06: 3, the nearest within 0.000 meV of the lowest

Classical Monte Carlo on the fitted couplings, without anisotropy, polymorph S43. The order parameter m is the root of the spins' share in their strongest wavevector, and the other columns are the largest cell's. χ is from the net moment's mean square with nothing subtracted, so in a cell with a net moment it grows with the cell
T (K)    m, 576 spins  m, 1024 spins  m, 4608 spins  C (k_B a spin)  χ (μB/T a spin)  net moment / saturation  wavevector
0.00487  0.522         0.575          0.323          0.94            2.75             0.001                    0 0.083 0.5
0.00647  0.329         0.328          0.172          1.00            2.72             0.001                    0 0.083 0.375
0.00858  0.281         0.215          0.116          0.80            2.72             0.001                    0 0 0.375
0.0114   0.232         0.184          0.091          0.74            2.88             0.002                    0 0.417 0.625
0.0151   0.201         0.158          0.082          0.53            2.92             0.002                    0 0.083 0.5
0.0201   0.191         0.150          0.077          0.57            2.8              0.002                    0.083 0.167 0

Peaks in that Monte Carlo, polymorph S43
spins  peak of m's variance (K)  maximum of smoothed C (K)  its height (k_B a spin)
576    0.01                      0.00487                    1.44
1024   0.01                      0.00694                    1.24
4608   0.01                      0.00561                    1.38
peak of m's variance for 8 sets of couplings drawn from the fit's errors, each cooled through half as many temperatures, 576 spins (K): 0.01, 0.01, 0.01, 0.01, 0.01, 0.01, 0.01, 0.01
their standard deviation (K): 0.0
m at the lowest temperature (0.00487 K), from the smallest cell to the largest: 0.522, 0.575, 0.323
the largest cell's strongest wavevector at the 11 temperatures below the peak: 0 0.083 0.5 at 5; 0 0 0.375 at 2; 0 0.083 0.375 at 1; 0 0.083 0.625 at 1; others at 2
its highest m there: 0.323, too low to establish an order with one wavevector

The lowest order after its own relaxation in r²SCAN+U+D4, polymorph S43
state         atoms  volume (Å³ an atom)  space group  E (eV)         gap (eV)  moments (μB)
lowest order  52     33.504               P1           -199691.07109  3.196     Er +3.00,+3.00,-3.00,-3.00



Our DFT code, the run with spin–orbit coupling, polymorph S43. Fully relativistic potentials give this energy a zero of its own.
  R²SCAN+U gives a shell that isn't half full too little orbital moment, in an f shell by several times, so its orbital and total
  moments here are unreliable
Magnetization: |M| = 0.0000 μB,  M = (+0.0000, +0.0000, -0.0000) μB
E sigma→0 (E₀):  -199340.389665 eV
--- Hubbard shell moments (per corrected site; Tr N in electrons; μ in μ_B) ---
  shell 0 (Er): Tr N=10.9942  μ_S=(+2.9070, +0.0002, -0.0000)  μ_L=(+0.9727, +0.0011, -0.0001)  μ=(+3.8797, +0.0013, -0.0001)
  shell 1 (Er): Tr N=10.9951  μ_S=(+2.9066, +0.0000, +0.0000)  μ_L=(+0.9777, -0.0006, +0.0001)  μ=(+3.8843, -0.0006, +0.0001)
  shell 2 (Er): Tr N=10.9950  μ_S=(-2.9066, -0.0001, -0.0001)  μ_L=(-0.9781, -0.0010, -0.0019)  μ=(-3.8847, -0.0011, -0.0020)
  shell 3 (Er): Tr N=10.9941  μ_S=(-2.9073, -0.0001, +0.0000)  μ_L=(-0.9748, +0.0003, +0.0008)  μ=(-3.8821, +0.0002, +0.0008)

Our DFT code, high-frequency dielectric tensor by linear response in HSE06, polymorph S43, and the hybrid's share of exact exchange
  3.259   -0.056    0.025
 -0.056    3.139    0.007
  0.025    0.007    3.185
3 / trace = 3 / 9.583 = 0.313
Our DFT code warned that the k-mesh looks too coarse for this response.

On the structure relaxed in r2SCAN+EpsX+D4, polymorph S43 (52 atoms, P1, 33.04 Å³ an atom). The gaps are between the points of a coarse k-mesh, and so are upper limits
method and order                E (eV)         gap (eV)  net moment (μB)  moments (μB)
r2SCAN+EpsX+D4, lowest order    -199637.23     6.205     0.0              Er +3.01,+3.01,-3.01,-3.01
r2SCAN+EpsX+D4, parallel spins  -199637.22984  6.195     12.0             Er +3.01,+3.01,+3.01,+3.01
HSE06+D4, lowest order          -199307.48297  4.105     0.0              Er +2.99,+2.99,-2.99,-2.99

The lowest order's own cell after that relaxation, and its moments over 0.3 μB, polymorph S43
a =  10.0361   0.0584  -0.0188  (Å; length 10.036)
b =   0.0920  10.4668  -0.0021  (Å; length 10.467)
c =   0.2723   4.4317  16.3550  (Å; length 16.947)
element  fractional position   moment (μB)
Er       0.6332 0.9196 0.0734  +3.01
Er       0.3033 0.0601 0.4224  +3.01
Er       0.6321 0.9217 0.5741  -3.01
Er       0.3056 0.0599 0.9219  -3.01

Starting structure, polymorph S7, as r²SCAN+rVV10 relaxed it
atoms  volume (Å³ an atom)
26     31.623

Our DFT code, linear response in r²SCAN+U, polymorph S7, in a first state, with U in = Er 4.0 eV, cell repeated 1×1×1
Crystal: 26 atoms, lattice volume = 822.206 Å³
The response gave no U.

Mean energy of the shell's filled levels (eV), polymorph S7, and the U at which r²SCAN+U meets HSE06: U in + (HSE06 − at U in) / (at U in + 1 − at U in)
element  measured from                       HSE06   at U in  at U in + 1  U (eV)
Er       the mean of the filled Br p levels  -3.846  -3.88    -4.444       3.94

Mean energy of the shell's filled levels (eV), polymorph S7, and the U at which r²SCAN+U meets HSE06: U in + (HSE06 − at U in) / (at U in + 1 − at U in)
element  measured from                       HSE06   at U in  at U in + 1  U (eV)
Er       the mean of the filled Br p levels  -3.846  -3.867   -4.43        3.9

U by element, polymorph S7. The U used comes from the state before the last search, as the mean over that element's sites, and the last column is how far it moves when recalculated in that search's lowest state
element  U used (eV)  from              change (eV)
Er       3.94         matched to HSE06  -0.04

Occupation-matrix control in r²SCAN+U, polymorph S7, Er with 11 electrons: 63 of 63 starts converged (its two orbital bases give 63 distinct high-spin fillings), and the lowest 10 are listed.
  
start                                                                        above lowest (eV an ion)  gap (eV)  moments (μB)
↑ z3 xz2 yz2 z(x2-y2) xyz x(x2-3y2) y(3x2-y2), ↓ xz2 yz2 z(x2-y2) xyz        0.0000                    3.19      Er +3.00,+3.00
↑ x3 y3 z3 x(y2-z2) y(z2-x2) z(x2-y2) xyz, ↓ x3 y3 z3 y(z2-x2)               0.0000                    3.19      Er +3.00,+3.00
↑ z3 xz2 yz2 z(x2-y2) xyz x(x2-3y2) y(3x2-y2), ↓ xz2 z(x2-y2) xyz y(3x2-y2)  0.0260                    3.17      Er +3.00,+3.01
↑ z3 xz2 yz2 z(x2-y2) xyz x(x2-3y2) y(3x2-y2), ↓ z3 xz2 xyz y(3x2-y2)        0.0260                    3.17      Er +3.00,+3.01
↑ z3 xz2 yz2 z(x2-y2) xyz x(x2-3y2) y(3x2-y2), ↓ yz2 z(x2-y2) xyz x(x2-3y2)  0.0271                    3.16      Er +3.01,+3.01
↑ z3 xz2 yz2 z(x2-y2) xyz x(x2-3y2) y(3x2-y2), ↓ z3 yz2 xyz x(x2-3y2)        0.0271                    3.16      Er +3.01,+3.01
↑ x3 y3 z3 x(y2-z2) y(z2-x2) z(x2-y2) xyz, ↓ x3 z3 y(z2-x2) z(x2-y2)         0.3138                    2.91      Er +3.00,+3.00
↑ x3 y3 z3 x(y2-z2) y(z2-x2) z(x2-y2) xyz, ↓ z3 x(y2-z2) y(z2-x2) z(x2-y2)   0.3139                    2.91      Er +3.00,+3.00
↑ z3 xz2 yz2 z(x2-y2) xyz x(x2-3y2) y(3x2-y2), ↓ z3 xz2 yz2 z(x2-y2)         0.3139                    2.92      Er +3.00,+3.00
↑ z3 xz2 yz2 z(x2-y2) xyz x(x2-3y2) y(3x2-y2), ↓ z3 xz2 z(x2-y2) y(3x2-y2)   0.3139                    2.92      Er +3.00,+3.00

The routes to the ground state at that U, polymorph S7. Each is named for its start, which the run is free to leave. The fillings tried have the nominal charge's count of electrons, or one within an electron of it. Where none of them beat the state that the search began with, an element's lowest filling is that state's
route                          E (eV)         gap (eV)  moments (μB)
lowest of all                  -99843.48943   3.195     Er +3.00,+3.00
each element's lowest filling  -99843.48943   3.193     Er +3.00,+3.00
Our code's search              -99843.48885   3.193     Er +3.00,+3.00
U-ramping                      not converged            none

Unlike fillings after relaxation of the cell and atoms in r²SCAN+U+D4, polymorph S7. The spin orders are calculated on filling 1
state      atoms  volume (Å³ an atom)  space group  E (eV)        gap (eV)  moments (μB)
filling 1  26     32.381               P1           -99845.64744  3.158     Er +3.00,+3.00
filling 2  26     32.38                P1           -99845.64744  3.158     Er +3.00,+3.00

The primitive cell to which the supercells and wavevectors below refer, and its spins, polymorph S7
a =   7.9484   0.0027  -0.0132  (Å; length 7.948)
b =   0.1502   9.9553  -0.0066  (Å; length 9.956)
c =   3.3119   0.7580  10.6337  (Å; length 11.163)
element  fractional position   moment (μB)
Er       0.8383 0.6479 0.0881  +3.00
Er       0.1739 0.3354 0.9421  +3.00

Collinear spin orders in r²SCAN+U, polymorph S7, with the occupation matrices held (which in tests changed such energies by up to about a third): the lowest 14 of 18, each against parallel spins in its own supercell (rows of the matrix on the primitive cell)
supercell    spins   above parallel (meV a primitive cell)  gap (eV)
200/010/001  uudd    -0.184                                 3.16
110/020/001  uudd    -0.184                                 3.16
101/010/002  uddu    -0.183                                 3.17
101/011/002  uddu    -0.183                                 3.16
102/010/003  ududdu  -0.183                                 3.16
100/010/002  uudd    -0.181                                 3.17
100/010/001  ud      -0.180                                 3.17
100/010/003  uududd  -0.180                                 3.17
100/030/001  ududdu  -0.178                                 3.17
100/011/002  uudd    -0.177                                 3.17
100/020/001  uddu    -0.177                                 3.17
200/010/001  uddu    -0.010                                 3.16
101/010/002  uudd    -0.010                                 3.16
110/020/001  uddu    -0.010                                 3.16

The order that is called the lowest from here on, polymorph S7
ud in 100/010/001
It lies 0.003 meV a primitive cell above uudd in 200/010/001, and is taken because a near-tie goes to the earlier supercell in a fixed list, and to parallel spins.

Heisenberg fit, E = −Σ J s·s′ over pairs of unit spins within 10.25 Å, polymorph S7: 18 orders, rms energy 0.142 meV, rms miss of an order that is left out 0.000 meV
pair   distance (Å)  pairs a cell  J (meV)  error (meV)
Er–Er  4.17–4.17     1             -0.088   0.000
Er–Er  6.82–6.82     1             -0.001   0.000
Er–Er  7.28–7.28     1             -0.001   0.000
Er–Er  7.95–7.95     2             -0.002   0.000
Er–Er  8.93–8.93     1             -0.001   0.000
Er–Er  9.75–9.75     1             0.000    0.000
Er–Er  9.96–9.96     2             -0.000   0.000

Our DFT code, HSE06, polymorph S7, the lowest order, run in supercell 100/010/002
Crystal: 52 atoms, lattice volume = 1683.810 Å³
Magnetization: 0.0000 μB (210.0000 up, 210.0000 down)
Absolute magnetization: 12.1556 μB (∫|ρ↑−ρ↓|, with the PAW one-centre terms)
E sigma→0 (E₀):  -199297.154949 eV

Our DFT code, HSE06, polymorph S7, a rival (uudd in 100/010/002), run in supercell 100/010/002
Crystal: 52 atoms, lattice volume = 1683.810 Å³
Magnetization: 0.0000 μB (210.0000 up, 210.0000 down)
Absolute magnetization: 12.1555 μB (∫|ρ↑−ρ↓|, with the PAW one-centre terms)
E sigma→0 (E₀):  -199297.154953 eV

That rival above the lowest order, polymorph S7. It is the closest among the orders that fit one supercell with the lowest, kept their moments before the hybrid and differ from it in the fitted pairs' alignments. The hybrid's difference is rounded to a hundredth of a meV
functional  meV a primitive cell
r²SCAN+U    -0.000
HSE06       -0.000
other orders that lie below that rival in r²SCAN+U and weren't run in HSE06: 5, the nearest within 0.003 meV of the lowest

Classical Monte Carlo on the fitted couplings, without anisotropy, polymorph S7. The order parameter m is the root of the spins' share in their strongest wavevector, and the other columns are the largest cell's. χ is from the net moment's mean square with nothing subtracted, so in a cell with a net moment it grows with the cell
T (K)    m, 576 spins  m, 1280 spins  m, 3840 spins  C (k_B a spin)  χ (μB/T a spin)  net moment / saturation  wavevector
0.00724  0.273         0.199          0.137          0.95            1.88             0.001                    0.438 0.167 0.9
0.00961  0.244         0.180          0.120          0.89            1.91             0.001                    0.438 0.25 0.9
0.0128   0.217         0.161          0.107          0.99            1.89             0.002                    0.438 0.25 0.9
0.0169   0.201         0.145          0.092          0.93            2.01             0.002                    0.5 0.083 0.9
0.0225   0.185         0.132          0.083          0.75            1.87             0.002                    0.438 0.25 0

Peaks in that Monte Carlo, polymorph S7
spins  peak of m's variance (K)  maximum of smoothed C (K)  its height (k_B a spin)
576    0.01                      0.00724                    1.15
1280   0.01                      0.00724                    0.98
3840   0.01                      0.00777                    0.99
peak of m's variance for 8 sets of couplings drawn from the fit's errors, each cooled through half as many temperatures, 576 spins (K): 0.01, 0.01, 0.01, 0.01, 0.01, 0.01, 0.01, 0.01
their standard deviation (K): 0.0
m at the lowest temperature (0.00724 K), from the smallest cell to the largest: 0.273, 0.199, 0.137
the largest cell's strongest wavevector at the 5 temperatures below the peak: 0.438 0.25 0.9 at 2; 0.438 0.167 0.9 at 1; 0.5 0.333 0.2 at 1; 0.438 0.25 0.8 at 1
its highest m there: 0.137, too low to establish an order with one wavevector

The lowest order after its own relaxation in r²SCAN+U+D4, polymorph S7
state         atoms  volume (Å³ an atom)  space group  E (eV)        gap (eV)  moments (μB)
lowest order  26     32.381               P1           -99845.64762  3.16      Er +3.00,-3.00



Our DFT code, the run with spin–orbit coupling, polymorph S7. Fully relativistic potentials give this energy a zero of its own.
  R²SCAN+U gives a shell that isn't half full too little orbital moment, in an f shell by several times, so its orbital and total
  moments here are unreliable
Magnetization: |M| = 0.0005 μB,  M = (+0.0001, -0.0005, +0.0000) μB
E sigma→0 (E₀):  -99670.216869 eV
--- Hubbard shell moments (per corrected site; Tr N in electrons; μ in μ_B) ---
  shell 0 (Er): Tr N=10.9946  μ_S=(+2.9071, -0.0002, -0.0001)  μ_L=(+0.9779, -0.0027, -0.0027)  μ=(+3.8849, -0.0028, -0.0027)
  shell 1 (Er): Tr N=10.9944  μ_S=(-2.9070, -0.0000, +0.0001)  μ_L=(-0.9769, +0.0022, +0.0018)  μ=(-3.8839, +0.0022, +0.0019)

Our DFT code, high-frequency dielectric tensor by linear response in HSE06, polymorph S7, and the hybrid's share of exact exchange
  3.179    0.030    0.038
  0.030    3.427    0.011
  0.038    0.011    3.355
3 / trace = 3 / 9.961 = 0.301
Our DFT code warned that the k-mesh looks too coarse for this response.

On the structure relaxed in r2SCAN+EpsX+D4, polymorph S7 (26 atoms, P1, 32.067 Å³ an atom). The gaps are between the points of a coarse k-mesh, and so are upper limits
method and order                E (eV)        gap (eV)  net moment (μB)  moments (μB)
r2SCAN+EpsX+D4, lowest order    -99819.70683  5.702     0.0              Er +3.01,-3.01
r2SCAN+EpsX+D4, parallel spins  -99819.7067   5.702     6.0              Er +3.01,+3.01
HSE06+D4, lowest order          -99653.81666  4.085     0.0              Er +2.99,-2.99

The lowest order's own cell after that relaxation, and its moments over 0.3 μB, polymorph S7
a =   7.9150   0.0071  -0.0044  (Å; length 7.915)
b =   0.1552   9.9167   0.0015  (Å; length 9.918)
c =   3.3102   0.7655  10.6207  (Å; length 11.151)
element  fractional position   moment (μB)
Er       0.8372 0.6479 0.0886  +3.01
Er       0.1767 0.3352 0.9414  -3.01
